# A search for the whole electrode reaction for S9: AlAsXeO5

Its self-consistent runs, the preliminary ones and those for corrections included. Energies and band edges depend on the cutoff and k-points, and different programs and functionals share no zero
| Program | Functional | Cutoff (eV) | Cell | Å³/atom | k-points | Energy (eV) | Pressure (GPa) | Largest force (eV/Å) |
| --- | --- | --- | --- | --- | --- | --- | --- | --- |
| VASP | r2scan+rvv10 (spin) | 500 | O8 | 12.975 | 12 | −45.84282 |  | 0.6843 |
| VASP | r2scan+rvv10 (spin) | 600 | O8 | 16.455 | 12 | −46.56322 | 0.073 | 0.0369 |
| VASP | r2scan+rvv10 (spin) | 600 | O8 | 16.382 | 9 | −46.56355 | 0.006 | 0.0039 |
| VASP | r2scan+rvv10 | 500 | O8 | 16.382 | 9 | −40.87446 |  | 0.2180 |
| VASP | r2scan+rvv10 (spin) | 500 | O8 | 16.382 | 9 | −46.54379 |  | 0.1064 |
| VASP | r2scan+rvv10 (spin) | 500 | O8 | 16.382 | 9 | −46.54180 |  | 0.0977 |
| VASP | r2scan+rvv10 (spin) | 500 | O16 | 16.382 | 9 | −93.07049 |  | 0.0945 |
| VASP | r2scan+rvv10 (spin) | 500 | O16 | 16.382 | 10 | −93.08611 |  | 0.0902 |
| VASP | r2scan+rvv10 (spin) | 600 | O8 | 16.382 | 26 | −46.56329 | −0.103 | 0.0045 |
| VASP | r2scan+rvv10 (spin) | 500 | O8 | 12.975 | 24 | −45.84319 |  | 0.6848 |
| VASP | r2scan+rvv10 (spin) | 500 | O8 | 12.975 | 24 | −46.15198 |  | 0.6853 |
| VASP | r2scan+rvv10 (spin) | 500 | O16 | 12.975 | 22 | −92.15458 |  | 0.7489 |
| VASP | r2scan+rvv10 (spin) | 500 | Xe4 | 72.610 | 8 | −93.58586 |  | 0.0000 |
| VASP | r2scan+rvv10 | 600 | Xe4 | 57.810 | 4 | −93.69033 | −0.002 | 0.0000 |
| VASP | r2scan+rvv10 | 600 | Xe4 | 57.743 | 8 | −93.69119 | −0.000 | 0.0000 |
| VASP | r2scan+rvv10 | 600 | Xe4 | 57.743 | 16 | −93.69341 | −0.006 | 0.0000 |
| VASP | r2scan+rvv10 (spin) | 500 | Al1As1O4 | 8.993 | 24 | −57.46980 |  | 0.1347 |
| VASP | r2scan+rvv10 | 600 | Al1As1O4 | 8.895 | 16 | −57.47299 | 0.060 | 0.0092 |
| VASP | r2scan+rvv10 | 600 | Al1As1O4 | 8.895 | 72 | −57.47618 | 0.079 | 0.0066 |
| VASP | r2scan+rvv10 (spin) | 500 | Al3As3O12 | 13.864 | 7 | −171.60221 |  | 0.0363 |
| VASP | r2scan+rvv10 | 600 | Al3As3O12 | 13.292 | 7 | −171.64884 | −0.010 | 0.0197 |
| VASP | r2scan+rvv10 | 600 | Al3As3O12 | 13.292 | 17 | −171.64887 | 0.006 | 0.0193 |
| VASP | r2scan+rvv10 (spin) | 500 | Li3Al2 | 16.378 | 13 | −26.30710 |  | 0.3037 |
| VASP | r2scan+rvv10 | 600 | Li3Al2 | 16.043 | 16 | −26.46804 | −0.002 | 0.0063 |
| VASP | r2scan+rvv10 | 600 | Li3Al2 | 16.043 | 72 | −26.45002 | 0.024 | 0.0553 |
| VASP | r2scan+rvv10 (spin) | 500 | Li6As2 | 15.905 | 10 | −59.47556 |  | 0.0270 |
| VASP | r2scan+rvv10 | 600 | Li6As2 | 15.836 | 8 | −59.46528 | −0.003 | 0.0033 |
| VASP | r2scan+rvv10 | 600 | Li6As2 | 15.836 | 24 | −59.50529 | −0.176 | 0.0012 |
| VASP | r2scan+rvv10 (spin) | 500 | Li2O1 | 7.961 | 16 | −19.90133 |  | 0.0000 |
| VASP | r2scan+rvv10 | 600 | Li2O1 | 7.968 | 10 | −19.90801 | 0.002 | 0.0000 |
| VASP | r2scan+rvv10 | 600 | Li2O1 | 7.968 | 35 | −19.90823 | 0.003 | 0.0000 |
| VASP | r2scan+rvv10 (spin) | 500 | Li40Al8O32 | 9.127 | 5 | −594.12028 |  | 0.1358 |
| VASP | r2scan+rvv10 | 600 | Li40Al8O32 | 9.089 | 4 | −594.29180 | 0.022 | 0.0240 |
| VASP | r2scan+rvv10 | 600 | Li40Al8O32 | 9.089 | 12 | −594.29353 | 0.022 | 0.0238 |
